# A search for the first reaction for SmEu: Yb8Sm4Eu15

Its self-consistent runs, the preliminary ones and those for corrections included. Energies and band edges depend on the program, functional, cutoff and k-points. Identical rows are listed once. VASP's pressures are less well converged than its energies
| Program | Functional | Cutoff (eV) | Cell | Å³/atom | k-points | Energy (eV) | Pressure (GPa) | Largest force (eV/Å) |
| --- | --- | --- | --- | --- | --- | --- | --- | --- |
| VASP | r2scan+rvv10 (spin, Sm 4f in the core) | 500 | Eu1Sm2 | 35.666 | 12 | −97.89092 |  | 0.0086 |
| VASP | r2scan+rvv10 (spin, Sm 4f in the core) | 600 | Eu1Sm2 | 35.166 | 12 | −97.91756 | −0.096 | 0.0012 |
| VASP | r2scan+rvv10 (spin, Sm 4f in the core) | 500 | Eu2Sm4 | 35.166 | 36 | −195.36555 |  | 0.0123 |
| VASP | r2scan+rvv10 (spin, Sm 4f in the core) | 500 | Eu1Sm2 | 35.166 | 38 | −97.89940 |  | 0.0725 |
| VASP | r2scan+rvv10 (spin, Sm 4f in the core) | 500 | Eu1Sm2 | 35.166 | 30 | −97.90371 |  | 0.1031 |
| VASP | r2scan+rvv10 (spin, Sm 4f in the core) | 500 | Eu2Sm4 | 35.166 | 26 | −195.54444 |  | 0.0842 |
| VASP | r2scan+rvv10 (spin, Sm 4f in the core) | 500 | Eu2Sm4 | 35.166 | 46 | −195.60677 |  | 0.0940 |
| VASP | r2scan+rvv10 (spin, Sm 4f in the core) | 600 | Eu1Sm2 | 35.166 | 108 | −97.91131 | 0.012 | 0.0948 |
| VASP | r2scan+rvv10 (spin, Sm 4f in the core) | 500 | Eu1Sm5 | 35.014 | 8 | −186.23915 |  | 0.0326 |
| VASP | r2scan+rvv10 (spin, Sm 4f in the core) | 600 | Eu1Sm5 | 34.356 | 12 | −186.34130 | −0.018 | 0.0014 |
| VASP | r2scan+rvv10 (spin, Sm 4f in the core) | 500 | Eu1Sm5 | 34.356 | 33 | −186.24967 |  | 0.0476 |
| VASP | r2scan+rvv10 (spin, Sm 4f in the core) | 500 | Eu1Sm5 | 34.356 | 33 | −186.24968 |  | 0.0484 |
| VASP | r2scan+rvv10 (spin, Sm 4f in the core) | 500 | Eu2Sm10 | 34.356 | 22 | −372.15587 |  | 0.0279 |
| VASP | r2scan+rvv10 (spin, Sm 4f in the core) | 500 | Eu2Sm10 | 34.356 | 37 | −372.31750 |  | 0.0765 |
| VASP | r2scan+rvv10 (spin, Sm 4f in the core) | 500 | Eu1Sm5 | 34.356 | 36 | −186.24033 |  | 0.0490 |
| VASP | r2scan+rvv10 (spin, Sm 4f in the core) | 500 | Eu2Sm10 | 34.356 | 22 | −372.15591 |  | 0.0278 |
| VASP | r2scan+rvv10 (spin, Sm 4f in the core) | 500 | Eu2Sm10 | 34.356 | 18 | −372.26944 |  | 0.0599 |
| VASP | r2scan+rvv10 (spin, Sm 4f in the core) | 500 | Eu2Sm10 | 34.356 | 28 | −372.27423 |  | 0.0721 |
| VASP | r2scan+rvv10 (spin, Sm 4f in the core) | 500 | Eu1Sm5 | 34.356 | 34 | −186.25075 |  | 0.0410 |
| VASP | r2scan+rvv10 (spin, Sm 4f in the core) | 600 | Eu1Sm5 | 34.356 | 50 | −186.26703 | 0.048 | 0.0277 |
| VASP | r2scan+rvv10 (spin, Sm 4f in the core) | 500 | Eu3Sm1 | 39.402 | 12 | −146.05512 |  | 0.1498 |
| VASP | r2scan+rvv10 (spin, Sm 4f in the core) | 600 | Eu3Sm1 | 38.455 | 15 | −146.14752 | −0.025 | 0.0044 |
| VASP | r2scan+rvv10 (spin, Sm 4f in the core) | 500 | Eu3Sm1 | 38.455 | 34 | −145.90218 |  | 0.2011 |
| VASP | r2scan+rvv10 (spin, Sm 4f in the core) | 500 | Eu3Sm1 | 38.455 | 34 | −146.09420 |  | 0.0124 |
| VASP | r2scan+rvv10 (spin, Sm 4f in the core) | 500 | Eu3Sm1 | 38.455 | 34 | −146.09421 |  | 0.0115 |
| VASP | r2scan+rvv10 (spin, Sm 4f in the core) | 500 | Eu3Sm1 | 38.455 | 34 | −145.90218 |  | 0.2018 |
| VASP | r2scan+rvv10 (spin, Sm 4f in the core) | 500 | Eu6Sm2 | 38.455 | 24 | −291.69761 |  | 0.2220 |
| VASP | r2scan+rvv10 (spin, Sm 4f in the core) | 500 | Eu6Sm2 | 38.455 | 24 | −291.94430 |  | 0.1120 |
| VASP | r2scan+rvv10 (spin, Sm 4f in the core) | 500 | Eu6Sm2 | 38.455 | 32 | −291.77984 |  | 0.2209 |
| VASP | r2scan+rvv10 (spin, Sm 4f in the core) | 500 | Eu3Sm1 | 38.455 | 42 | −146.09096 |  | 0.0129 |
| VASP | r2scan+rvv10 (spin, Sm 4f in the core) | 500 | Eu6Sm2 | 38.455 | 32 | −291.52572 |  | 0.1382 |
| VASP | r2scan+rvv10 (spin, Sm 4f in the core) | 600 | Eu3Sm1 | 38.455 | 135 | −146.13509 | 0.153 | 0.0131 |
| VASP | r2scan+rvv10 (spin, Sm 4f in the core) | 500 | Eu2Sm1 | 36.376 | 12 | −107.13414 |  | 0.1930 |
| VASP | r2scan+rvv10 (spin, Sm 4f in the core) | 600 | Eu2Sm1 | 37.135 | 12 | −107.20007 | −0.037 | 0.0012 |
| VASP | r2scan+rvv10 (spin, Sm 4f in the core) | 500 | Eu2Sm1 | 37.135 | 30 | −107.15657 |  | 0.0007 |
| VASP | r2scan+rvv10 (spin, Sm 4f in the core) | 500 | Eu2Sm1 | 37.135 | 30 | −107.15657 |  | 0.0011 |
| VASP | r2scan+rvv10 (spin, Sm 4f in the core) | 500 | Eu2Sm1 | 37.135 | 30 | −107.17422 |  | 0.6910 |
| VASP | r2scan+rvv10 (spin, Sm 4f in the core) | 500 | Eu4Sm2 | 37.135 | 27 | −213.79142 |  | 0.3040 |
| VASP | r2scan+rvv10 (spin, Sm 4f in the core) | 500 | Eu2Sm1 | 37.135 | 30 | −107.16801 |  | 0.0233 |
| VASP | r2scan+rvv10 (spin, Sm 4f in the core) | 500 | Eu4Sm2 | 37.135 | 21 | −214.07508 |  | 0.4329 |
| VASP | r2scan+rvv10 (spin, Sm 4f in the core) | 500 | Eu4Sm2 | 37.135 | 21 | −214.47768 |  | 0.1761 |
| VASP | r2scan+rvv10 (spin, Sm 4f in the core) | 500 | Eu4Sm2 | 37.135 | 21 | −214.07508 |  | 0.4332 |
| VASP | r2scan+rvv10 (spin, Sm 4f in the core) | 500 | Eu4Sm2 | 37.135 | 31 | −214.08137 |  | 0.2151 |
| VASP | r2scan+rvv10 (spin, Sm 4f in the core) | 600 | Eu2Sm1 | 37.755 | 12 | −107.32745 | 0.021 | 0.0053 |
| VASP | r2scan+rvv10 (spin, Sm 4f in the core) | 600 | Eu4Sm2 | 36.965 | 9 | −214.58765 | 0.060 | 0.0063 |
| VASP | r2scan+rvv10 (spin, Sm 4f in the core) | 600 | Eu2Sm1 | 37.755 | 106 | −107.33329 | −0.008 | 0.0183 |
| VASP | r2scan+rvv10 (spin, Sm 4f in the core) | 600 | Eu4Sm2 | 36.965 | 70 | −214.59796 | 0.073 | 0.0135 |
| VASP | r2scan+rvv10 (spin, Sm 4f in the core) | 500 | Eu2Sm1 | 37.755 | 30 | −107.07056 |  | 0.4719 |
| VASP | r2scan+rvv10 (spin, Sm 4f in the core) | 500 | Eu2Sm1 | 37.755 | 30 | −107.07056 |  | 0.4721 |
| VASP | r2scan+rvv10 (spin, Sm 4f in the core) | 500 | Eu2Sm1 | 37.755 | 30 | −107.30459 |  | 0.0208 |
| VASP | r2scan+rvv10 (spin, Sm 4f in the core) | 500 | Eu4Sm2 | 37.755 | 21 | −214.13430 |  | 0.2640 |
| VASP | r2scan+rvv10 (spin, Sm 4f in the core) | 500 | Eu2Sm1 | 37.755 | 30 | −107.08211 |  | 0.4797 |
| VASP | r2scan+rvv10 (spin, Sm 4f in the core) | 500 | Eu4Sm2 | 37.755 | 27 | −213.83906 |  | 0.3107 |
| VASP | r2scan+rvv10 (spin, Sm 4f in the core) | 500 | Sm6Eu2 | 36.098 | 6 | −254.49109 |  | 0.0908 |
| VASP | r2scan+rvv10 (spin, Sm 4f in the core) | 600 | Sm6Eu2 | 35.466 | 9 | −254.48066 | −0.066 | 0.0068 |
| VASP | r2scan+rvv10 (spin, Sm 4f in the core) | 500 | Sm6Eu2 | 35.466 | 20 | −254.42322 |  | 0.0113 |
| VASP | r2scan+rvv10 (spin, Sm 4f in the core) | 500 | Sm6Eu2 | 35.466 | 20 | −254.42321 |  | 0.0108 |
| VASP | r2scan+rvv10 (spin, Sm 4f in the core) | 500 | Sm6Eu2 | 35.466 | 20 | −254.38586 |  | 0.0558 |
| VASP | r2scan+rvv10 (spin, Sm 4f in the core) | 500 | Sm6Eu2 | 35.466 | 20 | −254.38586 |  | 0.0562 |
| VASP | r2scan+rvv10 (spin, Sm 4f in the core) | 500 | Sm12Eu4 | 35.466 | 12 | −509.14311 |  | 0.0898 |
| VASP | r2scan+rvv10 (spin, Sm 4f in the core) | 600 | Sm12Eu4 | 35.500 | 6 | −509.32362 | 0.024 | 0.0137 |
| VASP | r2scan+rvv10 (spin, Sm 4f in the core) | 600 | Sm12Eu4 | 35.500 | 19 | −509.27379 | 0.053 | 0.0283 |
| VASP | r2scan+rvv10 (spin) | 500 | Y2O2 | 16.512 | 15 | −63.84148 |  | 0.0000 |
| VASP | r2scan+rvv10 (spin) | 600 | Y2O2 | 16.412 | 18 | −63.86208 | −0.064 | 0.0000 |
| VASP | r2scan+rvv10 | 500 | Y2O2 | 16.412 | 32 | −63.78891 |  | 0.0000 |
| VASP | r2scan+rvv10 (spin) | 500 | Y2O2 | 16.412 | 32 | −63.84837 |  | 0.0000 |
| VASP | r2scan+rvv10 (spin) | 600 | Y2O2 | 16.412 | 144 | −63.85577 | −0.010 | 0.0000 |
| VASP | r2scan+rvv10 (spin) | 500 | Y7O12 | 14.231 | 6 | −275.82310 |  | 0.2011 |
| VASP | r2scan+rvv10 (spin) | 600 | Y7O12 | 14.074 | 12 | −275.92898 | −0.004 | 0.0259 |
| VASP | r2scan+rvv10 | 500 | Y7O12 | 14.074 | 12 | −275.10963 |  | 0.5079 |
| VASP | r2scan+rvv10 (spin) | 500 | Y7O12 | 14.074 | 12 | −275.93631 |  | 0.0212 |
| VASP | r2scan+rvv10 (spin) | 500 | Y7O12 | 14.074 | 12 | −275.10981 |  | 0.5007 |
| VASP | r2scan+rvv10 (spin) | 500 | Y7O12 | 14.074 | 28 | −275.10308 |  | 0.5045 |
| VASP | r2scan+rvv10 (spin) | 500 | Y14O24 | 14.074 | 6 | −551.80699 |  | 0.1275 |
| VASP | r2scan+rvv10 (spin) | 500 | Y7O12 | 14.074 | 28 | −275.89790 |  | 0.0918 |
| VASP | r2scan+rvv10 (spin) | 500 | Y14O24 | 14.074 | 6 | −550.29472 |  | 0.4248 |
| VASP | r2scan+rvv10 (spin) | 600 | Y7O12 | 14.074 | 32 | −275.93002 | 0.018 | 0.0379 |
| VASP | r2scan+rvv10 (spin) | 500 | Y16O24 | 14.932 | 3 | −616.49369 |  | 0.0348 |
| VASP | r2scan+rvv10 | 600 | Y16O24 | 14.838 | 3 | −616.45415 | 0.051 | 0.0032 |
| VASP | r2scan+rvv10 | 600 | Y16O24 | 14.838 | 7 | −616.45498 | 0.046 | 0.0033 |
| VASP | r2scan+rvv10 (spin) | 500 | Y6O9 | 13.780 | 9 | −230.82150 |  | 0.0694 |
| VASP | r2scan+rvv10 | 600 | Y6O9 | 13.652 | 9 | −230.82237 | 0.085 | 0.0131 |
| VASP | r2scan+rvv10 | 600 | Y6O9 | 13.652 | 35 | −230.82278 | 0.070 | 0.0138 |
| VASP | r2scan+rvv10 (spin) | 500 | Y12O18 | 14.054 | 6 | −461.35287 |  | 0.0833 |
| VASP | r2scan+rvv10 | 600 | Y12O18 | 13.876 | 5 | −461.36424 | 0.118 | 0.0205 |
| VASP | r2scan+rvv10 | 600 | Y12O18 | 13.876 | 21 | −461.36552 | 0.103 | 0.0201 |
| VASP | r2scan+rvv10 (spin, 4f in the core) | 500 | Sm8Y1 | 33.717 | 8 | −255.92295 |  | 0.0704 |
| VASP | r2scan+rvv10 (spin, 4f in the core) | 600 | Sm8Y1 | 33.185 | 8 | −255.93675 | 0.007 | 0.0063 |
| VASP | r2scan+rvv10 (4f in the core) | 500 | Sm8Y1 | 33.185 | 15 | −255.76862 |  | 0.0638 |
| VASP | r2scan+rvv10 (spin, 4f in the core) | 500 | Sm8Y1 | 33.185 | 15 | −255.77028 |  | 0.0533 |
| VASP | r2scan+rvv10 (spin, 4f in the core) | 600 | Sm8Y1 | 33.185 | 26 | −255.80159 | 0.071 | 0.0484 |
| VASP | r2scan+rvv10 (spin, 4f in the core) | 500 | Sm1Y15O24 | 14.842 | 6 | −625.46221 |  | 0.0447 |
| VASP | r2scan+rvv10 (4f in the core) | 600 | Sm1Y15O24 | 14.933 | 6 | −625.43930 | −0.100 | 0.0025 |
| VASP | r2scan+rvv10 (4f in the core) | 600 | Sm1Y15O24 | 14.933 | 14 | −625.43945 | −0.030 | 0.0025 |
| VASP | r2scan+rvv10 (spin, 4f in the core) | 500 | Sm7Y1 | 33.558 | 3 | −226.50755 |  | 0.0000 |
| VASP | r2scan+rvv10 (spin, 4f in the core) | 600 | Sm7Y1 | 33.148 | 4 | −226.43998 | −0.006 | 0.0000 |
| VASP | r2scan+rvv10 (spin, 4f in the core) | 500 | Sm7Y1 | 33.148 | 10 | −226.35850 |  | 0.0000 |
| VASP | r2scan+rvv10 (4f in the core) | 500 | Sm7Y1 | 33.148 | 10 | −226.35850 |  | 0.0000 |
| VASP | r2scan+rvv10 (4f in the core) | 600 | Sm7Y1 | 33.148 | 16 | −226.32503 | 0.034 | 0.0000 |
| VASP | r2scan+rvv10 (spin, 4f in the core) | 500 | Y14Sm2O24 | 15.077 | 5 | −634.45000 |  | 0.0455 |
| VASP | r2scan+rvv10 (4f in the core) | 600 | Y14Sm2O24 | 15.016 | 5 | −634.42357 | 0.020 | 0.0047 |
| VASP | r2scan+rvv10 (4f in the core) | 600 | Y14Sm2O24 | 15.016 | 11 | −634.42393 | 0.029 | 0.0050 |
| VASP | r2scan+rvv10 (spin, 4f in the core) | 500 | Sm5Y1 | 33.728 | 9 | −167.38427 |  | 0.0605 |
| VASP | r2scan+rvv10 (4f in the core) | 600 | Sm5Y1 | 33.137 | 13 | −167.45831 | −0.009 | 0.0035 |
| VASP | r2scan+rvv10 (spin, 4f in the core) | 500 | Sm5Y1 | 33.137 | 40 | −167.37941 |  | 0.0407 |
| VASP | r2scan+rvv10 (4f in the core) | 500 | Sm5Y1 | 33.137 | 40 | −167.37941 |  | 0.0409 |
| VASP | r2scan+rvv10 (4f in the core) | 600 | Sm5Y1 | 33.137 | 64 | −167.38622 | 0.040 | 0.0415 |
